# Excerpts of the magnetic runs: YbUCr2Se6 (part 2 of 2)

These runs are our DFT code's, and start from VASP's structure. Unless another functional is named they are based on r²SCAN, with a Hubbard U where the polymorph has one.

The nominal charges in YbUCr2Se6 are Yb +3, U +3, Cr +3 and Se -2.

The lowest order after its own relaxation in r²SCAN+U+D4, polymorph S135. A supercell has its own k-mesh, so this energy doesn't compare with the primitive cell's
state         atoms  volume (Å³ an atom)  space group  E (eV)         gap (eV)  moments (μB)
lowest order  20     23.548               Cm           -135095.20915  0.431     Cr +3.46,+3.46,-3.46,-3.46 Se |m| 0.00 to 0.32 Yb -0.04,+0.04 U -2.03,+2.03



Our DFT code, the lowest of the runs with spin–orbit coupling, polymorph S135. Fully relativistic potentials give this energy a zero of its own.
  R²SCAN+U gives a shell that isn't half full too little orbital moment, in an f shell by several times, so its orbital and total
  moments here are unreliable
Magnetization: |M| = 0.0000 μB,  M = (-0.0000, -0.0000, +0.0000) μB
E sigma→0 (E₀):  -134941.821538 eV
--- Hubbard shell moments (per corrected site; Tr N in electrons; μ in μ_B) ---
  shell 0 (Cr): Tr N=4.6441  μ_S=(-1.5326, +0.0096, +3.5062)  μ_L=(+0.0018, -0.0000, -0.0027)  μ=(-1.5308, +0.0095, +3.5036)
  shell 1 (Cr): Tr N=4.6380  μ_S=(-1.5239, +0.0095, +3.4805)  μ_L=(+0.0054, +0.0001, -0.0051)  μ=(-1.5185, +0.0097, +3.4754)
  shell 2 (Yb): Tr N=13.9027  μ_S=(+0.0157, -0.0001, -0.0353)  μ_L=(+0.0214, +0.0001, -0.0382)  μ=(+0.0371, +0.0000, -0.0735)
  shell 3 (U): Tr N=2.4752  μ_S=(+0.7843, -0.0047, -1.7777)  μ_L=(-0.4904, +0.0028, +0.9732)  μ=(+0.2938, -0.0019, -0.8045)
  shell 4 (Cr): Tr N=4.6441  μ_S=(+1.5326, -0.0096, -3.5062)  μ_L=(-0.0018, +0.0000, +0.0027)  μ=(+1.5308, -0.0095, -3.5036)
  (the other shells' lines are left out)

Our DFT code, high-frequency dielectric tensor by linear response in HSE06, polymorph S135, and the hybrid's share of exact exchange
  9.552   -0.063   -0.794
 -0.063   10.203    0.006
 -0.794    0.006   10.674
3 / trace = 3 / 30.430 = 0.099
Our DFT code warned that the k-mesh looks too coarse for this response.


The lowest order's own cell after that relaxation, and its moments over 0.3 μB, polymorph S135
a =   0.0006  -3.8305   0.0002  (Å; length 3.830)
b =  -7.1261  -1.9141  -0.0799  (Å; length 7.379)
c =   0.4287   0.0009 -16.5984  (Å; length 16.604)
element  fractional position   moment (μB)
Cr       0.1871 0.6235 0.1753  +3.00
Cr       0.8043 0.3895 0.3217  +3.01
Yb       0.6044 0.7895 0.4436  -0.37
U        0.3900 0.2175 0.0467  -2.29
Cr       0.1871 0.6235 0.6753  -3.00
Cr       0.8043 0.3895 0.8217  -3.01
Yb       0.6044 0.7895 0.9436  +0.37
U        0.3900 0.2175 0.5467  +2.29

Starting structure, polymorph F3 (state F3-9), whose run in r²SCAN+rVV10 took no ionic step
atoms  volume (Å³ an atom)
40     22.325

Our DFT code, linear response in r²SCAN+U, polymorph F3, in a first state, with U in = Cr 4.0 eV, U 4.0 eV, Yb 4.0 eV, cell repeated 1×1×1
Crystal: 40 atoms, lattice volume = 893.002 Å³
The response gave no U.

Mean energy of the shell's filled levels (eV), polymorph F3, and the U at which r²SCAN+U meets HSE06: U in + (HSE06 − at U in) / (at U in + 1 − at U in)
element  measured from                       HSE06   at U in  at U in + 1  U (eV)
Cr       the mean of the filled Se p levels  -0.356  -0.908   -1.253       2.4
U        the mean of the filled Se p levels  2.108   0.165    0.169        none
Yb       the mean of the filled Se p levels  -0.145  1.06     -0.128       5.01

Our DFT code, linear response in r²SCAN+U, polymorph F3, in the lowest state of an earlier search, with U in = Cr 2.4 eV, U 4.0 eV, Yb 5.01 eV, cell repeated 1×1×1
Crystal: 40 atoms, lattice volume = 893.002 Å³
Cr (atom 0 and its equivalents): n₀ = 4.6268, χ₀ = -0.3980 eV⁻¹, χ = -0.1529 eV⁻¹, U = 4.025 eV
Cr (atom 1 and its equivalents): n₀ = 4.6271, χ₀ = -0.3980 eV⁻¹, χ = -0.1537 eV⁻¹, U = 3.989 eV
Cr (atom 2 and its equivalents): n₀ = 4.6741, χ₀ = -0.3996 eV⁻¹, χ = -0.1517 eV⁻¹, U = 4.086 eV
Cr (atom 3 and its equivalents): n₀ = 4.6743, χ₀ = -0.3995 eV⁻¹, χ = -0.1517 eV⁻¹, U = 4.087 eV
Cr (atom 4 and its equivalents): n₀ = 4.6217, χ₀ = -0.3978 eV⁻¹, χ = -0.1535 eV⁻¹, U = 3.995 eV
Cr (atom 5 and its equivalents): n₀ = 4.6217, χ₀ = -0.3980 eV⁻¹, χ = -0.1535 eV⁻¹, U = 3.998 eV
Cr (atom 6 and its equivalents): n₀ = 4.6686, χ₀ = -0.3986 eV⁻¹, χ = -0.1515 eV⁻¹, U = 4.089 eV
Cr (atom 7 and its equivalents): n₀ = 4.6679, χ₀ = -0.3987 eV⁻¹, χ = -0.1516 eV⁻¹, U = 4.083 eV
Yb (atom 32 and its equivalents): n₀ = 13.1554, χ₀ = -1.4849 eV⁻¹, χ = -0.1629 eV⁻¹, U = 5.355 eV
Yb (atom 33 and its equivalents): n₀ = 13.1515, χ₀ = -1.4813 eV⁻¹, χ = -0.1618 eV⁻¹, U = 5.402 eV
Yb (atom 34 and its equivalents): n₀ = 13.9004, χ₀ = -0.5239 eV⁻¹, χ = -0.0661 eV⁻¹, U = 12.944 eV
Yb (atom 35 and its equivalents): n₀ = 13.9006, χ₀ = -0.5087 eV⁻¹, χ = -0.0662 eV⁻¹, U = 12.868 eV
U (atom 36 and its equivalents): n₀ = 2.5884, χ₀ = -0.3072 eV⁻¹, χ = -0.1718 eV⁻¹, U = 2.558 eV
U (atom 37 and its equivalents): n₀ = 2.5886, χ₀ = -0.3069 eV⁻¹, χ = -0.1727 eV⁻¹, U = 2.522 eV
U (atom 38 and its equivalents): n₀ = 3.1227, χ₀ = -0.1176 eV⁻¹, χ = -0.0840 eV⁻¹, U = 3.366 eV
U (atom 39 and its equivalents): n₀ = 3.1225, χ₀ = -0.1184 eV⁻¹, χ = -0.0850 eV⁻¹, U = 3.280 eV

Our DFT code, linear response in r²SCAN+U, polymorph F3, in the lowest state of an earlier search, with U in = Cr 4.04 eV, U 2.93 eV, Yb 5.01 eV, cell repeated 1×1×1
Crystal: 40 atoms, lattice volume = 893.002 Å³
Cr (atom 0 and its equivalents): n₀ = 4.6277, χ₀ = -0.3484 eV⁻¹, χ = -0.1402 eV⁻¹, U = 4.249 eV
Cr (atom 1 and its equivalents): n₀ = 4.6280, χ₀ = -0.3484 eV⁻¹, χ = -0.1394 eV⁻¹, U = 4.292 eV
Cr (atom 2 and its equivalents): n₀ = 4.6732, χ₀ = -0.3460 eV⁻¹, χ = -0.1383 eV⁻¹, U = 4.333 eV
Cr (atom 3 and its equivalents): n₀ = 4.6733, χ₀ = -0.3459 eV⁻¹, χ = -0.1377 eV⁻¹, U = 4.365 eV
Cr (atom 4 and its equivalents): n₀ = 4.6240, χ₀ = -0.3519 eV⁻¹, χ = -0.1405 eV⁻¹, U = 4.263 eV
Cr (atom 5 and its equivalents): n₀ = 4.6241, χ₀ = -0.3520 eV⁻¹, χ = -0.1409 eV⁻¹, U = 4.246 eV
Cr (atom 6 and its equivalents): n₀ = 4.6673, χ₀ = -0.3459 eV⁻¹, χ = -0.1388 eV⁻¹, U = 4.305 eV
Cr (atom 7 and its equivalents): n₀ = 4.6667, χ₀ = -0.3461 eV⁻¹, χ = -0.1384 eV⁻¹, U = 4.331 eV
Yb (atom 32 and its equivalents): n₀ = 13.1529, χ₀ = -1.4612 eV⁻¹, χ = -0.1672 eV⁻¹, U = 5.239 eV
Yb (atom 33 and its equivalents): n₀ = 13.1540, χ₀ = -1.4645 eV⁻¹, χ = -0.1653 eV⁻¹, U = 5.304 eV
Yb (atom 34 and its equivalents): n₀ = 13.8921, χ₀ = -0.3237 eV⁻¹, χ = -0.0691 eV⁻¹, U = 11.158 eV
Yb (atom 35 and its equivalents): n₀ = 13.8920, χ₀ = -0.3220 eV⁻¹, χ = -0.0693 eV⁻¹, U = 11.105 eV
U (atom 36 and its equivalents): n₀ = 2.6735, χ₀ = -0.3410 eV⁻¹, χ = -0.1826 eV⁻¹, U = 2.536 eV
U (atom 37 and its equivalents): n₀ = 2.6737, χ₀ = -0.3799 eV⁻¹, χ = -0.1868 eV⁻¹, U = 2.713 eV
U (atom 38 and its equivalents): n₀ = 3.1049, χ₀ = -0.2560 eV⁻¹, χ = -0.1229 eV⁻¹, U = 4.153 eV
U (atom 39 and its equivalents): n₀ = 3.1046, χ₀ = -0.2579 eV⁻¹, χ = -0.1229 eV⁻¹, U = 4.182 eV

Our DFT code, linear response in r²SCAN+U, polymorph F3, in the lowest state of the search below, with U in = Cr 4.3 eV, U 3.4 eV, Yb 8.2 eV, cell repeated 1×1×1
Crystal: 40 atoms, lattice volume = 893.002 Å³
Cr (atom 0 and its equivalents): n₀ = 4.6255, χ₀ = -0.3359 eV⁻¹, χ = -0.1425 eV⁻¹, U = 4.036 eV
Cr (atom 1 and its equivalents): n₀ = 4.6285, χ₀ = -0.3360 eV⁻¹, χ = -0.1423 eV⁻¹, U = 4.049 eV
Cr (atom 2 and its equivalents): n₀ = 4.6766, χ₀ = -0.3337 eV⁻¹, χ = -0.1396 eV⁻¹, U = 4.161 eV
Cr (atom 3 and its equivalents): n₀ = 4.6736, χ₀ = -0.3368 eV⁻¹, χ = -0.1401 eV⁻¹, U = 4.164 eV
Cr (atom 4 and its equivalents): n₀ = 4.6214, χ₀ = -0.3402 eV⁻¹, χ = -0.1435 eV⁻¹, U = 4.026 eV
Cr (atom 5 and its equivalents): n₀ = 4.6230, χ₀ = -0.3394 eV⁻¹, χ = -0.1433 eV⁻¹, U = 4.031 eV
Cr (atom 6 and its equivalents): n₀ = 4.6703, χ₀ = -0.3356 eV⁻¹, χ = -0.1406 eV⁻¹, U = 4.125 eV
Cr (atom 7 and its equivalents): n₀ = 4.6689, χ₀ = -0.3354 eV⁻¹, χ = -0.1405 eV⁻¹, U = 4.132 eV
Yb (atom 32 and its equivalents): n₀ = 12.9863, χ₀ = -0.0144 eV⁻¹, χ = -0.0145 eV⁻¹, U = -0.457 eV
Yb (atom 33 and its equivalents): n₀ = 13.9235, χ₀ = -0.0772 eV⁻¹, χ = -0.0418 eV⁻¹, U = 10.887 eV
Yb (atom 34 and its equivalents): n₀ = 13.9512, χ₀ = -0.0316 eV⁻¹, χ = -0.0232 eV⁻¹, U = 11.498 eV
Yb (atom 35 and its equivalents): n₀ = 13.9505, χ₀ = -0.0337 eV⁻¹, χ = -0.0245 eV⁻¹, U = 11.186 eV
U (atom 36 and its equivalents): n₀ = 2.6293, χ₀ = -0.3433 eV⁻¹, χ = -0.1820 eV⁻¹, U = 2.577 eV
U (atom 37 and its equivalents): n₀ = 2.6309, χ₀ = -0.3440 eV⁻¹, χ = -0.1816 eV⁻¹, U = 2.596 eV
U (atom 38 and its equivalents): n₀ = 3.0967, χ₀ = -0.3072 eV⁻¹, χ = -0.1299 eV⁻¹, U = 4.423 eV
U (atom 39 and its equivalents): n₀ = 3.0826, χ₀ = -0.3502 eV⁻¹, χ = -0.1395 eV⁻¹, U = 4.297 eV



Occupation-matrix control in r²SCAN+U, polymorph F3, Cr with 3 electrons: 12 of 12 starts converged, and the lowest 10 end within 1 meV an ion of each other
above lowest (eV an ion)  gap (eV)  moments (μB)
0.0000                    0.14      Cr |m| 3.45 to 3.50 Se |m| 0.09 to 0.38 Yb |m| 0.03 to 1.00 U |m| 1.94 to 2.65

Occupation-matrix control in r²SCAN+U, polymorph F3, Yb with 13 electrons on two of the cell's four Yb ions, over which the whole cell's energy is shared, while the others start as they last ended: 11 of 11 starts converged (its two orbital bases give 11 distinct high-spin fillings), and the lowest 10 are listed. Heights are counted from the state that the search began with, which lies below them all.
  
start                                                                                     above lowest (eV an ion)  gap (eV)  moments (μB)
↑ z3 xz2 yz2 z(x2-y2) xyz x(x2-3y2) y(3x2-y2), ↓ z3 yz2 z(x2-y2) xyz x(x2-3y2) y(3x2-y2)  0.2030                    0.00      Cr |m| 3.45 to 3.50 Se |m| 0.10 to 0.38 Yb |m| 0.04 to 1.00 U |m| 1.93 to 2.64
↑ z3 xz2 yz2 z(x2-y2) xyz x(x2-3y2) y(3x2-y2), ↓ z3 xz2 z(x2-y2) xyz x(x2-3y2) y(3x2-y2)  0.2037                    0.00      Cr |m| 3.45 to 3.50 Se |m| 0.10 to 0.38 Yb |m| 0.04 to 1.00 U |m| 1.93 to 2.64
↑ x3 y3 z3 x(y2-z2) y(z2-x2) z(x2-y2) xyz, ↓ x3 z3 x(y2-z2) y(z2-x2) z(x2-y2) xyz         0.2822                    0.00      Cr |m| 3.45 to 3.50 Se |m| 0.10 to 0.38 Yb |m| 0.04 to 1.00 U |m| 1.93 to 2.64
↑ z3 xz2 yz2 z(x2-y2) xyz x(x2-3y2) y(3x2-y2), ↓ z3 xz2 yz2 z(x2-y2) xyz x(x2-3y2)        0.3586                    0.00      Cr |m| 3.45 to 3.50 Se |m| 0.10 to 0.38 Yb |m| 0.04 to 1.00 U |m| 1.93 to 2.64
↑ x3 y3 z3 x(y2-z2) y(z2-x2) z(x2-y2) xyz, ↓ x3 y3 z3 x(y2-z2) y(z2-x2) xyz               0.4206                    0.00      Cr |m| 3.45 to 3.50 Se |m| 0.12 to 0.38 Yb |m| 0.05 to 0.07 U |m| 1.92 to 2.58
↑ z3 xz2 yz2 z(x2-y2) xyz x(x2-3y2) y(3x2-y2), ↓ z3 xz2 yz2 z(x2-y2) xyz y(3x2-y2)        0.4208                    0.00      Cr |m| 3.45 to 3.50 Se |m| 0.12 to 0.38 Yb |m| 0.05 to 0.07 U |m| 1.92 to 2.58
↑ x3 y3 z3 x(y2-z2) y(z2-x2) z(x2-y2) xyz, ↓ x3 y3 x(y2-z2) y(z2-x2) z(x2-y2) xyz         0.4214                    0.00      Cr |m| 3.45 to 3.50 Se |m| 0.12 to 0.38 Yb |m| 0.05 to 0.07 U |m| 1.92 to 2.58
↑ x3 y3 z3 x(y2-z2) y(z2-x2) z(x2-y2) xyz, ↓ x3 y3 z3 y(z2-x2) z(x2-y2) xyz               0.4215                    0.00      Cr |m| 3.45 to 3.50 Se |m| 0.12 to 0.38 Yb |m| 0.05 to 0.07 U |m| 1.92 to 2.58
↑ x3 y3 z3 x(y2-z2) y(z2-x2) z(x2-y2) xyz, ↓ x3 y3 z3 x(y2-z2) z(x2-y2) xyz               0.4215                    0.00      Cr |m| 3.45 to 3.50 Se |m| 0.12 to 0.38 Yb |m| 0.05 to 0.07 U |m| 1.92 to 2.58
↑ x3 y3 z3 x(y2-z2) y(z2-x2) z(x2-y2) xyz, ↓ y3 z3 x(y2-z2) y(z2-x2) z(x2-y2) xyz         0.4216                    0.00      Cr |m| 3.45 to 3.50 Se |m| 0.12 to 0.38 Yb |m| 0.05 to 0.07 U |m| 1.92 to 2.58

Occupation-matrix control in r²SCAN+U, polymorph F3, Yb with 14 electrons on two of the cell's four Yb ions, over which the whole cell's energy is shared, while the others start as they last ended: 2 of 2 starts converged (its two orbital bases give 1 distinct high-spin filling), and the lowest 2 are listed
start                                                                                 above lowest (eV an ion)  gap (eV)  moments (μB)
↑ x3 y3 z3 x(y2-z2) y(z2-x2) z(x2-y2) xyz, ↓ x3 y3 z3 x(y2-z2) y(z2-x2) z(x2-y2) xyz  0.0000                    0.14      Cr |m| 3.45 to 3.50 Se |m| 0.09 to 0.38 Yb |m| 0.03 to 1.00 U |m| 1.94 to 2.65
↑ x3 y3 z3 x(y2-z2) y(z2-x2) z(x2-y2) xyz, ↓ x3 y3 z3 x(y2-z2) y(z2-x2) z(x2-y2)      0.4262                    0.03      Cr |m| 3.48 to 3.61 Se |m| 0.06 to 0.37 Yb |m| 1.00 to 1.00 U |m| 1.96 to 2.68

Occupation-matrix control in r²SCAN+U, polymorph F3, U with 2 electrons on two of the cell's four U ions, over which the whole cell's energy is shared, while the others start as they last ended: 13 of 13 starts converged (its two orbital bases give 37 distinct high-spin fillings), and the lowest 10 are listed
start                             above lowest (eV an ion)  gap (eV)  moments (μB)
↑ z3 x(x2-3y2), ↓ none            0.0000                    0.14      Cr |m| 3.45 to 3.50 Se |m| 0.09 to 0.38 Yb |m| 0.03 to 1.00 U |m| 1.94 to 2.65
↑ z3 y(3x2-y2), ↓ none            0.0000                    0.14      Cr |m| 3.45 to 3.50 Se |m| 0.09 to 0.38 Yb |m| 0.03 to 1.00 U |m| 1.94 to 2.65
↑ xz2 z(x2-y2), ↓ none            0.0000                    0.14      Cr |m| 3.45 to 3.50 Se |m| 0.09 to 0.38 Yb |m| 0.03 to 1.00 U |m| 1.94 to 2.65
↑ x3 z(x2-y2), ↓ none             0.0363                    0.09      Cr |m| 3.45 to 3.50 Se |m| 0.09 to 0.38 Yb |m| 0.04 to 1.00 U |m| 1.96 to 2.65
↑ x3 z3, ↓ none                   0.0365                    0.07      Cr |m| 3.45 to 3.50 Se |m| 0.09 to 0.38 Yb |m| 0.04 to 1.00 U |m| 1.96 to 2.65
↑ y3 z3, ↓ none                   0.0470                    0.06      Cr |m| 3.45 to 3.50 Se |m| 0.09 to 0.38 Yb |m| 0.04 to 1.00 U |m| 1.96 to 2.65
↑ yz2 x(x2-3y2), ↓ none           0.0622                    0.16      Cr |m| 3.45 to 3.50 Se |m| 0.09 to 0.38 Yb |m| 0.04 to 1.00 U |m| 1.96 to 2.65
↑ z3 z(x2-y2), ↓ none             0.1294                    0.05      Cr |m| 3.45 to 3.50 Se |m| 0.08 to 0.38 Yb |m| 0.03 to 1.00 U |m| 1.95 to 2.65
↑ z3 x(y2-z2), ↓ none             0.1901                    0.00      Cr |m| 3.45 to 3.50 Se |m| 0.10 to 0.38 Yb |m| 0.04 to 0.99 U |m| 1.93 to 2.63
↑ z3 x(x2-3y2) y(3x2-y2), ↓ none  0.1907                    0.00      Cr |m| 3.45 to 3.50 Se |m| 0.10 to 0.38 Yb |m| 0.04 to 0.99 U |m| 1.93 to 2.63

Occupation-matrix control in r²SCAN+U, polymorph F3, U with 3 electrons on two of the cell's four U ions, over which the whole cell's energy is shared, while the others start as they last ended: 12 of 12 starts converged (its two orbital bases give 63 distinct high-spin fillings), and the lowest 10 are listed
start                              above lowest (eV an ion)  gap (eV)  moments (μB)
↑ x3 z3 xyz, ↓ none                0.0000                    0.14      Cr |m| 3.45 to 3.50 Se |m| 0.09 to 0.38 Yb |m| 0.03 to 1.00 U |m| 1.94 to 2.65
↑ z(x2-y2) xyz y(3x2-y2), ↓ none   0.0000                    0.14      Cr |m| 3.45 to 3.50 Se |m| 0.09 to 0.38 Yb |m| 0.03 to 1.00 U |m| 1.94 to 2.65
↑ z3 z(x2-y2) x(x2-3y2), ↓ none    0.0079                    0.14      Cr |m| 3.44 to 3.50 Se |m| 0.09 to 0.38 Yb |m| 0.04 to 1.00 U |m| 1.94 to 2.66
↑ xz2 z(x2-y2) y(3x2-y2), ↓ none   0.0083                    0.14      Cr |m| 3.44 to 3.50 Se |m| 0.08 to 0.38 Yb |m| 0.04 to 1.01 U |m| 1.94 to 2.66
↑ xz2 yz2 x(x2-3y2), ↓ none        0.0093                    0.10      Cr |m| 3.44 to 3.50 Se |m| 0.08 to 0.38 Yb |m| 0.04 to 1.00 U |m| 1.94 to 2.67
↑ yz2 z(x2-y2) x(x2-3y2), ↓ none   0.0827                    0.00      Cr |m| 3.45 to 3.50 Se |m| 0.09 to 0.39 Yb |m| 0.04 to 1.00 U |m| 1.95 to 2.68
↑ z3 yz2 x(x2-3y2), ↓ none         0.0836                    0.00      Cr |m| 3.45 to 3.50 Se |m| 0.09 to 0.39 Yb |m| 0.04 to 0.99 U |m| 1.95 to 2.68
↑ x3 x(y2-z2) y(z2-x2), ↓ none     0.3976                    0.00      Cr |m| 3.45 to 3.50 Se |m| 0.13 to 0.39 Yb |m| 0.05 to 0.07 U |m| 1.92 to 2.51
↑ x3 z3 y(z2-x2), ↓ none           0.4059                    0.00      Cr |m| 3.46 to 3.50 Se |m| 0.09 to 0.39 Yb |m| 0.04 to 0.05 U |m| 1.93 to 2.01
↑ yz2 x(x2-3y2) y(3x2-y2), ↓ none  0.4089                    0.00      Cr |m| 3.46 to 3.50 Se |m| 0.09 to 0.39 Yb |m| 0.04 to 0.05 U |m| 1.93 to 2.00

U-ramping in r²SCAN+U, polymorph F3
share of U  E (eV)         gap (eV)
0           -270208.23616  0.007
0.1         -270205.31555  0.004
0.2         -270202.86136  0.0
0.4         -270197.55832  0.0
0.6         -270192.64378  0.0
0.8         -270188.40134  0.261
1           -270184.55417  0.166

The routes to the ground state at that U, polymorph F3. Each is named for its start, which the run is free to leave. The fillings tried have the nominal charge's count of electrons, or one within an electron of it. Where none of them beat the state that the search began with, an element's lowest filling is that state's
route                          E (eV)         gap (eV)  moments (μB)
lowest of all                  -270184.6465   0.139     Cr +3.50,+3.50,+3.46,+3.46,+3.49,+3.49,+3.45,+3.45 Se |m| 0.09 to 0.38 Yb +1.00,+1.00,-0.03,-0.03 U +1.95,+1.94,+2.65,+2.65
each element's lowest filling  -270184.26206  0.0       Cr +3.50,+3.49,+3.46,+3.46,+3.49,+3.49,+3.45,+3.45 Se |m| 0.10 to 0.38 Yb -0.06,+0.99,-0.04,-0.04 U +1.94,+1.93,+2.62,+2.64
Our code's search              -270183.83478  0.0       Cr +3.50,+3.50,+3.46,+3.46,+3.49,+3.49,+3.46,+3.46 Se |m| 0.09 to 0.39 Yb -0.05,-0.05,-0.04,-0.04 U +1.93,+1.93,+2.01,+2.01
U-ramping                      -270184.55417  0.166     Cr +3.50,+3.50,+3.46,+3.46,+3.49,+3.49,+3.45,+3.45 Se |m| 0.04 to 0.38 Yb -1.01,-1.01,-0.03,-0.03 U -1.97,-1.97,+2.66,+2.66

Unlike fillings after relaxation of the cell and atoms in r²SCAN+U+D4, polymorph F3. The spin orders are calculated on filling 3
state      atoms  volume (Å³ an atom)  space group  E (eV)         gap (eV)  moments (μB)
filling 1  40     23.261               P-1          -270191.49656  0.154     Cr +3.54,+3.54,+3.52,+3.52,+3.54,+3.54,+3.52,+3.52 Se |m| 0.08 to 0.41 Yb +0.99,+0.99,-0.03,-0.03 U +1.95,+1.95,+2.72,+2.72
filling 2  40     23.258               P-1          -270191.48537  0.173     Cr +3.55,+3.55,+3.52,+3.52,+3.54,+3.54,+3.51,+3.51 Se |m| 0.08 to 0.41 Yb +0.99,+0.99,-0.03,-0.03 U +1.95,+1.95,+2.72,+2.72
filling 3  40     23.261               P-1          -270191.49661  0.156     Cr +3.54,+3.54,+3.52,+3.52,+3.54,+3.54,+3.52,+3.52 Se |m| 0.08 to 0.41 Yb +0.99,+0.99,-0.03,-0.03 U +1.95,+1.95,+2.72,+2.72

The primitive cell to which the supercells and wavevectors below refer, and its spins, polymorph F3
a =   7.9205  -0.0036  -0.0056  (Å; length 7.921)
b =   0.0087  10.9919  -0.0180  (Å; length 10.992)
c =   0.0006   3.6061  10.6813  (Å; length 11.274)
element  fractional position   moment (μB)
Cr       0.6247 0.5537 0.3470  +3.54
Cr       0.8768 0.4471 0.6529  +3.54
Cr       0.6244 0.8445 0.5760  +3.52
Cr       0.8771 0.1561 0.4240  +3.52
Cr       0.1273 0.5538 0.3461  +3.54
Cr       0.3742 0.4468 0.6537  +3.54
Cr       0.1276 0.8431 0.5761  +3.52
Cr       0.3739 0.1575 0.4239  +3.52
Yb       0.1258 0.3154 0.0106  +0.99
Yb       0.3755 0.6852 0.9893  +0.99
U        0.6224 0.3187 0.0051  +1.95
U        0.8790 0.6819 0.9948  +1.95
U        0.6242 0.9337 0.2111  +2.72
U        0.8773 0.0667 0.7889  +2.72

Collinear spin orders in r²SCAN+U, polymorph F3, with the occupation matrices held (which in tests changed such energies by up to about a third): the lowest 14 of 34, each against parallel spins in its own supercell (rows of the matrix on the primitive cell)
supercell    spins           above parallel (meV a primitive cell)  gap (eV)
100/010/001  uuuuuuuuuduuuu  1.637                                  0.18
100/010/001  uuuuuuuudduuuu  3.263                                  0.18
100/010/001  uuuuuuuuuuuduu  37.910                                 0.19
100/010/001  uuuuuuuuuddduu  77.002                                 0.19
100/010/001  uuuuuuuuuduudd  213.738                                0.12
100/010/001  uuuuuuuuuudddd  269.323                                0.13
100/010/001  uuuuuuuudddddd  271.408                                0.13
100/010/001  uudduudduuuudd  405.985                                0.46
100/010/001  uudduudduddddd  408.522                                0.45
100/010/001  uudduudddduudd  412.638                                0.46
100/010/001  uudduudduudduu  461.836                                0.47
100/010/001  uudduudddddduu  465.885                                0.46
100/010/001  udduudduudduud  583.718                                0.45
100/010/001  udduudduduuuuu  598.225                                0.44

The order that is called the lowest from here on, polymorph F3
uuuuuuuuuuuuuu in 100/010/001

Heisenberg fit, E = −Σ J s·s′ over pairs of unit spins within 7.0 Å, polymorph F3: 34 orders, rms energy 666.729 meV, rms miss of an order that is left out 47.948 meV
pair   distance (Å)  pairs a cell  J (meV)         error (meV)
Cr–Cr  3.82–3.99     16            24.782          1.003
Cr–Cr  4.60–4.71     12            14.430          0.961
Cr–Cr  6.13–6.17     8             -2.587          1.019
Cr–Cr  6.77–6.83     8             2.624           1.454
Cr–U   3.91–3.97     4             10.885          2.582
Cr–U   4.24–4.41     8             6.261           1.286
Cr–U   4.90–4.92     4             3.101           1.764
Cr–U   5.28–5.28     2             not determined
Cr–U   5.55–5.62     8             1.209           0.994
Cr–U   6.25–6.37     6             not determined
Cr–U   6.57–6.62     4             not determined
Cr–U   6.87–6.87     2             not determined
Cr–Yb  4.30–4.30     4             1.296           2.091
Cr–Yb  4.84–4.85     4             0.689           1.818
Cr–Yb  5.24–5.24     2             not determined
Cr–Yb  6.29–6.29     2             not determined
Cr–Yb  6.57–6.58     4             not determined
Cr–Yb  6.82–6.82     2             not determined
U–U    4.13–4.13     2             not determined
U–U    4.45–4.45     1             not determined
U–U    4.69–4.69     2             not determined
U–U    4.94–4.94     1             not determined
U–Yb   3.93–3.99     4             not determined
U–Yb   4.43–4.43     2             not determined
U–Yb   4.68–4.68     2             not determined
U–Yb   5.68–5.70     4             not determined
Yb–Yb  4.46–4.46     1             not determined

Our DFT code, HSE06, polymorph F3, the lowest order, run in supercell 100/010/001
Crystal: 40 atoms, lattice volume = 930.445 Å³
Magnetization: 34.0000 μB (341.0000 up, 307.0000 down)
Absolute magnetization: 44.8603 μB (∫|ρ↑−ρ↓|, with the PAW one-centre terms)
E sigma→0 (E₀):  -269892.154570 eV

Our DFT code, HSE06, polymorph F3, a rival (uuuuuuuuuduuuu in 100/010/001), run in supercell 100/010/001
Crystal: 40 atoms, lattice volume = 930.445 Å³
Magnetization: 32.0000 μB (340.0000 up, 308.0000 down)
Absolute magnetization: 44.8852 μB (∫|ρ↑−ρ↓|, with the PAW one-centre terms)
E sigma→0 (E₀):  -269892.152142 eV


Classical Monte Carlo on the fitted couplings, without anisotropy, polymorph F3. Those that aren't determined keep the damped fit's own values. The order parameter m is the root of the spins' share in their strongest wavevector, and the other columns are the largest cell's. χ is from the net moment's mean square with nothing subtracted, so in a cell with a net moment it grows with the cell
T (K)  m, 224 spins  m, 1344 spins  m, 4032 spins  C (k_B a spin)  χ (μB/T a spin)  net moment / saturation  wavevector
84.8   0.798         0.782          0.781          0.80            57.1             0.820                    0 0 0
113    0.754         0.735          0.728          0.85            37.4             0.764                    0 0 0
149    0.697         0.666          0.672          0.87            23.9             0.704                    0 0 0
185    0.647         0.601          0.609          0.79            15.8             0.635                    0 0 0
245    0.565         0.493          0.445          0.97            6.08             0.450                    0 0 0
303    0.499         0.393          0.335          1.07            2.18             0.295                    0 0 0
402    0.397         0.221          0.143          0.82            0.093            0.066                    0 0 0.167
534    0.380         0.178          0.109          0.41            0.0191           0.035                    0 0 0.167
660    0.384         0.172          0.103          0.21            0.00996          0.028                    0 0 0.333

Peaks in that Monte Carlo, polymorph F3
spins  peak of m's variance (K)  maximum of smoothed C (K)  its height (k_B a spin)
224    233.12                    13.5                       1.07
1344   199.47                    2                          1.18
4032   268.83                    349                        1.19
peak of m's variance for 8 sets of couplings drawn from the fit's errors, each cooled through half as many temperatures, 224 spins (K): 245.37, 160.1, 171.11, 167.04, 163.72, 171.49, 160.26, 276.16
their standard deviation (K): 45.01
m at the lowest temperature (2 K), from the smallest cell to the largest: 0.991, 0.991, 0.991
the largest cell's strongest wavevector at the 50 temperatures below the peak: 0 0 0 at 50
its highest m there: 0.991

The lowest order after its own relaxation in r²SCAN+U+D4, polymorph F3
state         atoms  volume (Å³ an atom)  space group  E (eV)         gap (eV)  moments (μB)
lowest order  40     23.261               P-1          -270191.49661  0.156     Cr +3.54,+3.54,+3.52,+3.52,+3.54,+3.54,+3.52,+3.52 Se |m| 0.08 to 0.41 Yb +0.99,+0.99,-0.03,-0.03 U +1.95,+1.95,+2.72,+2.72



Our DFT code, the run with spin–orbit coupling, polymorph F3. Fully relativistic potentials give this energy a zero of its own.
  R²SCAN+U gives a shell that isn't half full too little orbital moment, in an f shell by several times, so its orbital and total
  moments here are unreliable
Magnetization: |M| = 29.8439 μB,  M = (+29.8439, -0.0000, -0.0051) μB
E sigma→0 (E₀):  -269884.625006 eV
--- Hubbard shell moments (per corrected site; Tr N in electrons; μ in μ_B) ---
  shell 0 (Cr): Tr N=4.6148  μ_S=(+3.8861, +0.0002, -0.0004)  μ_L=(-0.0055, +0.0006, -0.0008)  μ=(+3.8806, +0.0008, -0.0012)
  shell 1 (Cr): Tr N=4.6147  μ_S=(+3.8869, -0.0003, -0.0005)  μ_L=(-0.0049, +0.0005, -0.0008)  μ=(+3.8820, +0.0002, -0.0013)
  shell 2 (Cr): Tr N=4.6521  μ_S=(+3.8930, -0.0001, -0.0010)  μ_L=(-0.0048, -0.0000, +0.0006)  μ=(+3.8882, -0.0002, -0.0005)
  shell 3 (Cr): Tr N=4.6504  μ_S=(+3.8906, -0.0001, +0.0003)  μ_L=(-0.0049, -0.0002, +0.0012)  μ=(+3.8856, -0.0003, +0.0015)
  shell 4 (Cr): Tr N=4.6120  μ_S=(+3.8880, -0.0004, +0.0008)  μ_L=(-0.0053, -0.0004, +0.0004)  μ=(+3.8827, -0.0008, +0.0012)
  (the other shells' lines are left out)

Our DFT code, high-frequency dielectric response in HSE06, polymorph F3
The run left the spins that it started with, so it sets no share of exact exchange, and the final method is HSE06+D4.

On the structure relaxed in HSE06+D4, polymorph F3 (40 atoms, P-1, 21.652 Å³ an atom). The gaps are between the points of a coarse k-mesh, and so are upper limits
method and order        E (eV)         gap (eV)  net moment (μB)  moments (μB)
HSE06+D4, lowest order  -269909.59312  0.715     34.0             Cr +3.09,+3.09,+3.02,+3.02,+3.08,+3.08,+3.03,+3.03 Se |m| 0.05 to 0.18 Yb +0.97,-0.95,-0.02,-0.01 U +1.94,+1.94,+2.62,+2.62
runs in which some moments turned over or changed size, to under a third, and which so ended in another state than they started in: the first row

The lowest order's own cell after that relaxation, and its moments over 0.3 μB, polymorph F3
a =   7.7167  -0.0057  -0.0089  (Å; length 7.717)
b =   0.0054  10.7344  -0.0098  (Å; length 10.734)
c =  -0.0050   3.5292  10.4522  (Å; length 11.032)
element  fractional position   moment (μB)
Cr       0.6247 0.5511 0.3487  +3.09
Cr       0.8767 0.4495 0.6512  +3.09
Cr       0.6248 0.8447 0.5761  +3.02
Cr       0.8767 0.1559 0.4238  +3.02
Cr       0.1269 0.5525 0.3475  +3.08
Cr       0.3745 0.4481 0.6524  +3.08
Cr       0.1274 0.8436 0.5747  +3.03
Cr       0.3741 0.1570 0.4253  +3.03
Yb       0.1249 0.3154 0.0105  +0.97
Yb       0.3765 0.6852 0.9894  +0.97
U        0.6230 0.3186 0.0050  +1.94
U        0.8784 0.6820 0.9950  +1.94
U        0.6243 0.9308 0.2157  +2.62
U        0.8771 0.0698 0.7842  +2.62

Our DFT code, HSE06+D4, polymorph F3: the lowest order once more, with slower mixing and whole bands filled, since none of the final hybrid runs ended in it. It is on the structure that r²SCAN+U+D4 relaxed, at 500 eV and on a 2×1×1 k-mesh
It didn't reach self-consistency.
